# Phonons of ScH3 in DFT: Sc2Ti3Si3H30

Calculated with VASP (r²SCAN+rVV10) and phonopy.

## The displacements

| Run | Atom | Displacement (Å) | Energy above the undisplaced cell (meV) | Restoring force over displacement (eV/Å²) | Electronic steps |
| --- | --- | --- | --- | --- | --- |
| 1 | H 1 | −0.0138 0.0000 −0.0145 | 0.84 | 4.971 | 10 |
| 2 | H 1 | −0.0069 0.0119 0.0145 | 1.10 | 3.312 | 8 |
| 3 | H 10 | −0.0138 0.0000 −0.0145 | 0.59 | 4.260 | 10 |
| 4 | H 10 | −0.0069 0.0119 0.0145 | 1.14 | 4.622 | 8 |
| 5 | H 19 | −0.0138 0.0000 −0.0145 | 1.30 | 4.465 | 10 |
| 6 | H 19 | −0.0069 0.0119 0.0145 | 0.37 | 3.910 | 9 |
| 7 | H 28 | −0.0138 0.0000 −0.0145 | 1.21 | 3.677 | 10 |
| 8 | H 28 | −0.0069 0.0119 0.0145 | 0.84 | 5.401 | 8 |
| 9 | H 37 | −0.0138 0.0000 −0.0145 | 0.74 | 4.508 | 10 |
| 10 | H 40 | −0.0138 0.0000 −0.0145 | 0.83 | 4.614 | 10 |
| 11 | H 43 | −0.0138 0.0000 −0.0145 | 0.99 | 4.310 | 10 |
| 12 | H 49 | −0.0138 0.0000 −0.0145 | 1.09 | 4.421 | 10 |
| 13 | Sc 55 | −0.0138 0.0000 −0.0145 | 2.63 | 12.172 | 9 |
| 14 | Sc 55 | −0.0069 0.0119 0.0145 | 2.43 | 11.268 | 9 |
| 15 | Sc 64 | −0.0138 0.0000 −0.0145 | 2.56 | 11.618 | 10 |
| 16 | Sc 64 | −0.0069 0.0119 0.0145 | 2.42 | 12.526 | 9 |
| 17 | H 1 | 0.0138 0.0000 0.0145 | 1.39 | 4.854 | 10 |
| 18 | H 1 | 0.0069 −0.0119 −0.0145 | 0.26 | 3.243 | 10 |
| 19 | H 10 | 0.0138 0.0000 0.0145 | 1.37 | 4.235 | 9 |
| 20 | H 10 | 0.0069 −0.0119 −0.0145 | 0.75 | 4.593 | 9 |
| 21 | H 19 | 0.0138 0.0000 0.0145 | 0.75 | 4.452 | 10 |
| 22 | H 19 | 0.0069 −0.0119 −0.0145 | 1.24 | 3.899 | 8 |
| 23 | H 28 | 0.0138 0.0000 0.0145 | 0.55 | 3.777 | 9 |
| 24 | H 28 | 0.0069 −0.0119 −0.0145 | 1.34 | 5.280 | 8 |
| 25 | H 37 | 0.0138 0.0000 0.0145 | 1.25 | 4.710 | 10 |
| 26 | H 40 | 0.0138 0.0000 0.0145 | 1.16 | 4.604 | 10 |
| 27 | H 43 | 0.0138 0.0000 0.0145 | 1.01 | 4.356 | 10 |
| 28 | H 49 | 0.0138 0.0000 0.0145 | 0.91 | 4.249 | 10 |
| 29 | Sc 55 | 0.0138 0.0000 0.0145 | 2.52 | 12.264 | 9 |
| 30 | Sc 55 | 0.0069 −0.0119 −0.0145 | 2.17 | 11.527 | 9 |
| 31 | Sc 64 | 0.0138 0.0000 0.0145 | 2.36 | 11.652 | 10 |
| 32 | Sc 64 | 0.0069 −0.0119 −0.0145 | 2.64 | 12.567 | 10 |

## The run that the report quotes

```
DAV:   3    -0.473962509578E+03    0.89767E-02   -0.35181E-01  5488   0.286E+00    0.475E-01
DAV:   4    -0.473959454061E+03    0.30555E-02   -0.40886E-02  5488   0.130E+00    0.289E-01
DAV:   5    -0.473960399366E+03   -0.94530E-03   -0.42440E-03  5184   0.361E-01    0.647E-02
DAV:   6    -0.473960336665E+03    0.62700E-04   -0.80407E-04  5248   0.136E-01    0.186E-02
DAV:   7    -0.473960334092E+03    0.25736E-05   -0.56583E-05  5184   0.386E-02    0.114E-02
DAV:   8    -0.473960328052E+03    0.60402E-05   -0.15063E-05  4056   0.207E-02    0.156E-03
DAV:   9    -0.473960329810E+03   -0.17585E-05   -0.54487E-06  3480   0.120E-02
   1 F= -.47396033E+03 E0= -.47396033E+03  d E =-.318152E-19
```

```
  FREE ENERGIE OF THE ION-ELECTRON SYSTEM (eV)
  ---------------------------------------------------
  free  energy   TOTEN  =      -473.96032981 eV

  energy  without entropy=     -473.96032981  energy(sigma->0) =     -473.96032981
 POSITION                                       TOTAL-FORCE (eV/Angst)
 -----------------------------------------------------------------------------------
     -4.90874     -1.50435      8.60670         0.007741     -0.001733     -0.015250
     -4.90874     -1.50435      2.50668         0.000451     -0.004129     -0.023816
     -7.79738      3.49892      2.50668         0.003771     -0.003950     -0.022823
     -7.51436      0.00000      8.60670        -0.008346     -0.000415     -0.023833
     -7.51436      0.00000      2.50668        -0.004831     -0.001739     -0.022434
     -1.73708      0.00000      2.50668         0.001144     -0.006710     -0.009931
     -7.79738     -3.49892      2.50668         0.023794      0.003448     -0.002698
     -4.90874      1.50435      8.60670         0.004318      0.005810     -0.022384
     -4.90874      1.50435      2.50668        -0.000356      0.004606     -0.022308
     -6.64582      1.50435     -0.54334        -0.004866      0.008195     -0.024711
     -3.75718     -3.49892      5.55669        -0.002038      0.010102     -0.004589
     -6.64582      1.50435      5.55669        -0.005549      0.008146     -0.022928
     -4.04020      0.00000     -0.54334         0.008247      0.001292     -0.024090
     -9.81748     -0.00000      5.55669         0.009269      0.000180     -0.021188
     -4.04020      0.00000      5.55669         0.011137      0.002735     -0.023033
     -6.64582     -1.50435      5.55669        -0.005951     -0.008903     -0.023668
     -6.64582     -1.50435     -0.54334        -0.005047     -0.009410     -0.021343
     -3.75718      3.49892      5.55669        -0.001942     -0.009476     -0.022545
     -4.74543     -1.78721      6.64682         0.012830     -0.001380      0.041404
     -4.74543     -1.78721      0.54679        -0.004891      0.005810      0.021754
     -7.63407      3.21606      0.54679        -0.002705      0.007605      0.022870
     -7.84098     -0.00000      6.64682         0.005986      0.000564      0.022164
     -7.84098      0.00000      0.54679         0.008399     -0.001559      0.023085
     -2.06370      0.00000      0.54679         0.012885     -0.005633      0.029030
     -7.63407     -3.21606      0.54679        -0.007434     -0.007106      0.033298
     -4.74543      1.78721      6.64682        -0.004577     -0.006746      0.023037
     -4.74543      1.78721      0.54679        -0.006639     -0.006825      0.019893
     -6.80913      1.78721     -2.50322         0.006338      0.000456      0.040734
     -3.92049     -3.21606      3.59681         0.002397     -0.003539      0.020418
     -6.80913      1.78721      3.59681         0.001307     -0.004158      0.021464
     -3.71358      0.00000     -2.50322        -0.005832      0.002575      0.019352
     -9.49086     -0.00000      3.59681        -0.003260      0.000973      0.023528
     -3.71358      0.00000      3.59681        -0.003372      0.000250      0.021946
     -6.80913     -1.78721      3.59681         0.001902      0.001764      0.020599
     -6.80913     -1.78721     -2.50322         0.002846      0.002650      0.021646
     -3.92049      3.21606      3.59681         0.002921      0.003521      0.022972
     -5.77728     -0.00000     -4.94718         0.013487     -0.005968     -0.012594
     -5.77728      0.00000      7.25287         0.000297      0.001478     -0.015624
     -5.77728      0.00000      1.15284        -0.002909     -0.002115     -0.017112
     -5.77728      0.00000     -1.89717        -0.000633      0.001929     -0.012677
     -5.77728     -0.00000     10.30288         0.001862     -0.001318     -0.011348
     -5.77728     -0.00000      4.20286        -0.001267      0.000935     -0.011461
     -5.77728     -3.33552      1.77226        -0.002719      0.000192      0.000688
     -8.66592      1.66776      1.77226         0.000749     -0.000097     -0.001221
     -2.88864      1.66776      1.77226         0.034298     -0.001164      0.001569
     -8.66592     -1.66776      1.77226         0.022154      0.017985      0.010165
     -2.88864     -1.66776      1.77226         0.000204     -0.001281      0.001254
     -5.77728      3.33552      1.77226        -0.003301      0.001410     -0.001151
     -8.66592     -1.66776      4.82228        -0.000292     -0.001023      0.004828
     -2.88864     -1.66776      4.82228         0.001960      0.002152      0.004849
     -5.77728      3.33552      4.82228        -0.001097     -0.000740      0.004593
     -5.77728     -3.33552      4.82228        -0.003704      0.000180      0.003901
     -8.66592      1.66776      4.82228         0.000597      0.000289      0.006277
     -2.88864      1.66776      4.82228         0.001937      0.000131      0.004900
     -3.82701     -3.35415      7.64008        -0.184001     -0.002227     -0.159165
     -6.72940      1.64912      7.62556         0.007580     -0.008194      0.001659
     -6.72940      1.64912      1.52554         0.007180     -0.007289      0.001060
     -9.65032      0.00000      7.62556         0.011424     -0.020595     -0.002942
     -3.87304      0.00000      7.62556        -0.020282     -0.004185     -0.002398
     -3.87304      0.00000      1.52554         0.009315      0.012311     -0.002753
     -6.72940     -1.64912      1.52554         0.026939      0.028538     -0.000904
     -3.84076      3.35415      7.62556        -0.003378      0.011412     -0.002236
     -6.72940     -1.64912      7.62556         0.026432     -0.004938      0.000277
     -7.71380      3.35415     -1.52448        -0.007175      0.008023      0.008868
     -4.82516     -1.64912      4.57555         0.005690     -0.008602      0.019855
     -4.82516     -1.64912     -1.52448        -0.000109     -0.001274      0.007364
     -1.90424      0.00000     -1.52448         0.005086      0.009811      0.022604
     -7.68152     -0.00000      4.57555         0.003615      0.002432      0.008323
     -7.68152      0.00000     -1.52448        -0.005596     -0.010972      0.008166
     -4.82516      1.64912     -1.52448         0.015833     -0.001755      0.026550
     -7.71380     -3.35415     -1.52448        -0.010211      0.000039      0.004365
     -4.82516      1.64912      4.57555        -0.000012     -0.002779      0.005847
 -----------------------------------------------------------------------------------
    total drift:                               -0.000038      0.000258     -0.002138
```

## Frequencies at the wave vectors that the supercell holds, in THz

(0.333, 0.333, −0.333): 4.99 4.99 5.33 5.33 5.43 5.46 5.71 5.71 5.78 6.76 6.76 6.76 8.74 8.74 8.90 9.18 9.18 9.24 15.40 15.40 15.91 15.91 16.96 19.44 21.28 21.28 21.47 22.51 22.51 22.87 24.57 25.12 25.12 25.38 25.38 25.80 29.10 29.10 29.76 29.76 29.76 30.79 31.56 31.68 31.68 31.77 32.13 32.13 34.95 35.36 35.36 36.05 36.05 36.50 38.36 38.64 38.64 39.33 39.33 39.53 42.26 42.36 42.41 42.41 42.50 42.50 44.47 44.47 44.56 44.70 44.70 44.78
